# The filling of voids for S1: Mn3Sn2SO9

Its self-consistent runs, the preliminary ones and those for corrections included. Energies and band edges depend on the cutoff and k-points, and different programs and functionals share no zero
| Program | Functional | Cutoff (eV) | Cell | Å³/atom | k-points | Energy (eV) | Pressure (GPa) | Largest force (eV/Å) |
| --- | --- | --- | --- | --- | --- | --- | --- | --- |
| VASP | r2scan+rvv10 (spin) | 600 | Mn6Sn4S2O18 | 12.366 | 6 | −366.00418 | 0.030 | 0.0073 |
| VASP | r2scan+rvv10 (spin) | 500 | Mn6Sn4S2O18Li2 | 12.651 | 7 | −376.32477 |  | 0.9223 |
| VASP | r2scan+rvv10 (spin) | 600 | Mn6Sn4S2O18Li2 | 12.650 | 7 | −376.57650 | 0.041 | 0.0375 |
| VASP | r2scan+rvv10 (spin) | 500 | Mn6Sn4S2O18Li2 | 12.371 | 7 | −376.16998 |  | 0.3866 |
| VASP | r2scan+rvv10 (spin) | 600 | Mn6Sn4S2O18Li2 | 12.301 | 7 | −376.34166 | 0.017 | 0.0350 |
| VASP | r2scan+rvv10 (spin) | 500 | Mn6Sn4S2O18Li2 | 12.650 | 7 | −376.50102 |  | 0.0595 |
| VASP | r2scan+rvv10 (spin) | 600 | Mn6Sn4S2O18Li2 | 12.653 | 7 | −376.57738 | −0.009 | 0.0190 |
| VASP | r2scan+rvv10 (spin) | 500 | Mn6Sn4S2O18Li2 | 12.653 | 7 | −376.74900 |  | 0.2832 |
| VASP | r2scan+rvv10 (spin) | 500 | Mn6Sn4S2O18Li2 | 12.653 | 7 | −376.50345 |  | 0.0352 |
| VASP | r2scan+rvv10 (spin) | 500 | Mn6Sn4S2O18Li2 | 12.653 | 7 | −376.75088 |  | 0.3418 |
| VASP | r2scan+rvv10 (spin) | 500 | Mn6Sn4S2O18Li2 | 12.653 | 7 | −376.57257 |  | 0.1419 |
| VASP | r2scan+rvv10 (spin) | 500 | Mn6Sn4S2O18Li2 | 12.653 | 7 | −376.62182 |  | 0.2345 |
| VASP | r2scan+rvv10 (spin) | 500 | Mn6Sn4S2O18Li2 | 12.653 | 7 | −376.79584 |  | 0.3492 |
| VASP | r2scan+rvv10 (spin) | 500 | Mn6Sn4S2O18Li2 | 12.653 | 7 | −376.81996 |  | 0.3001 |
| VASP | r2scan+rvv10 (spin) | 500 | Mn6Sn4S2O18Li2 | 12.653 | 7 | −376.74784 |  | 0.3426 |
| VASP | r2scan+rvv10 (spin) | 500 | Mn6Sn4S2O18Li2 | 12.653 | 7 | −376.71435 |  | 0.2930 |
| VASP | r2scan+rvv10 (spin) | 600 | Mn6Sn4S2O18Li2 | 12.653 | 31 | −376.57644 | −0.011 | 0.0188 |
| VASP | r2scan+rvv10 (spin) | 600 | Mn6Sn4S2O18Li2 | 12.635 | 7 | −376.93429 | −0.010 | 0.0111 |
| VASP | r2scan+rvv10 (spin) | 600 | Mn6Sn4S2O18Li2 | 12.635 | 31 | −376.93311 | −0.034 | 0.0111 |
| VASP | r2scan+rvv10 (spin) | 500 | Mn6O8 | 11.164 | 8 | −171.78652 |  | 0.0314 |
| VASP | r2scan+rvv10 (spin) | 600 | Mn6O8 | 11.203 | 8 | −171.84265 | −0.045 | 0.0087 |
| VASP | r2scan+rvv10 (spin) | 600 | Mn6O8 | 11.203 | 21 | −171.84266 | −0.047 | 0.0091 |
| VASP | r2scan+rvv10 (spin) | 500 | Mn6O8 | 11.203 | 12 | −172.09129 |  | 0.2439 |
| VASP | r2scan+rvv10 (spin) | 500 | Mn6O8 | 11.203 | 12 | −171.78901 |  | 0.0216 |
| VASP | r2scan+rvv10 (spin) | 500 | Mn6O8 | 11.203 | 12 | −172.17919 |  | 0.1268 |
| VASP | r2scan+rvv10 (spin) | 500 | Mn6O8 | 11.203 | 18 | −172.27455 |  | 0.2001 |
| VASP | r2scan+rvv10 (spin) | 600 | Mn6O8 | 11.008 | 8 | −172.36943 | 0.025 | 0.0119 |
| VASP | r2scan+rvv10 (spin) | 500 | Mn1S1 | 21.856 | 10 | −25.88252 |  | 0.0000 |
| VASP | r2scan+rvv10 (spin) | 600 | Mn1S1 | 22.296 | 10 | −25.89630 | −0.123 | 0.0000 |
| VASP | r2scan+rvv10 (spin) | 600 | Mn1S1 | 22.296 | 45 | −25.90011 | 0.049 | 0.0000 |
| VASP | r2scan+rvv10 (spin) | 500 | Mn2S2 | 22.296 | 20 | −52.12881 |  | 0.0000 |
| VASP | r2scan+rvv10 (spin) | 500 | Mn1S1 | 22.296 | 16 | −25.88930 |  | 0.0000 |
| VASP | r2scan+rvv10 (spin) | 500 | Mn2S2 | 22.296 | 16 | −52.04869 |  | 0.2120 |
| VASP | r2scan+rvv10 (spin) | 500 | Mn4S4 | 22.296 | 15 | −104.27613 |  | 0.0000 |
| VASP | r2scan+rvv10 (spin) | 500 | Mn1S1 | 22.296 | 19 | −25.89015 |  | 0.0000 |
| VASP | r2scan+rvv10 (spin) | 600 | Mn4S4 | 20.925 | 5 | −104.41390 | 0.005 | 0.0000 |
| VASP | r2scan+rvv10 (spin) | 600 | Mn2S2 | 20.926 | 9 | −52.20522 | 0.123 | 0.0000 |
| VASP | r2scan+rvv10 (spin) | 600 | Mn4S4 | 20.925 | 21 | −104.43273 | 0.298 | 0.0000 |
| VASP | r2scan+rvv10 (spin) | 600 | Mn2S2 | 20.926 | 39 | −52.20700 | 0.370 | 0.0000 |
| VASP | r2scan+rvv10 (spin) | 500 | Sn2O4 | 12.091 | 15 | −83.33456 |  | 0.0493 |
| VASP | r2scan+rvv10 | 600 | Sn2O4 | 12.022 | 12 | −83.33614 | −0.017 | 0.0026 |
| VASP | r2scan+rvv10 | 600 | Sn2O4 | 12.022 | 42 | −83.34061 | 0.068 | 0.0047 |
| VASP | r2scan+rvv10 (spin) | 500 | Li2Mn2O4 | 9.208 | 18 | −80.97067 |  | 0.0387 |
| VASP | r2scan+rvv10 (spin) | 600 | Li2Mn2O4 | 9.145 | 16 | −81.00547 | 0.126 | 0.0226 |
| VASP | r2scan+rvv10 (spin) | 500 | Li2Mn2O4 | 9.145 | 18 | −81.00010 |  | 0.0999 |
| VASP | r2scan+rvv10 (spin) | 500 | Li2Mn2O4 | 9.145 | 18 | −80.97195 |  | 0.0384 |
| VASP | r2scan+rvv10 (spin) | 500 | Li4Mn4O8 | 9.145 | 16 | −162.25845 |  | 0.0873 |
| VASP | r2scan+rvv10 (spin) | 500 | Li2Mn2O4 | 9.145 | 22 | −80.97268 |  | 0.0383 |
| VASP | r2scan+rvv10 (spin) | 500 | Li4Mn4O8 | 9.145 | 12 | −161.94647 |  | 0.0386 |
| VASP | r2scan+rvv10 (spin) | 500 | Li4Mn4O8 | 9.145 | 16 | −162.21865 |  | 0.1025 |
| VASP | r2scan+rvv10 (spin) | 500 | Li2Mn2O4 | 9.145 | 23 | −80.97267 |  | 0.0382 |
| VASP | r2scan+rvv10 (spin) | 500 | Li4Mn4O8 | 9.145 | 15 | −162.48242 |  | 0.0956 |
| VASP | r2scan+rvv10 (spin) | 600 | Li4Mn4O8 | 9.020 | 10 | −162.56448 | −0.079 | 0.0090 |
| VASP | r2scan+rvv10 (spin) | 500 | Li8S4O16 | 11.763 | 8 | −213.84761 |  | 0.1291 |
| VASP | r2scan+rvv10 | 600 | Li8S4O16 | 11.440 | 6 | −214.01570 | 0.088 | 0.0213 |
| VASP | r2scan+rvv10 | 600 | Li8S4O16 | 11.440 | 22 | −214.01426 | −0.037 | 0.0200 |
| VASP | r2scan+rvv10 (spin) | 500 | Mn16O24 | 10.415 | 4 | −453.12808 |  | 4.1524 |
| VASP | r2scan+rvv10 (spin) | 600 | Mn16O24 | 10.373 | 4 | −480.54117 | −0.029 | 0.0261 |
| VASP | r2scan+rvv10 (spin) | 500 | Mn16O24 | 10.373 | 7 | −478.94469 |  | 0.3851 |
| VASP | r2scan+rvv10 (spin) | 500 | Mn16O24 | 10.373 | 7 | −480.37016 |  | 0.0351 |
| VASP | r2scan+rvv10 (spin) | 500 | Mn16O24 | 10.373 | 14 | −479.34915 |  | 0.3776 |
| VASP | r2scan+rvv10 (spin) | 600 | Mn16O24 | 10.334 | 10 | −479.89244 | −0.001 | 0.0186 |
| VASP | r2scan+rvv10 (spin) | 600 | Mn16O24 | 10.373 | 11 | −480.52871 | −0.056 | 0.0249 |
| VASP | r2scan+rvv10 (spin) | 600 | Mn16O24 | 10.334 | 21 | −479.89214 | 0.018 | 0.0180 |
| VASP | r2scan+rvv10 (spin) | 500 | Li8Mn4Sn4S16 | 22.284 | 5 | −353.60868 |  | 0.0541 |
| VASP | r2scan+rvv10 (spin) | 600 | Li8Mn4Sn4S16 | 21.780 | 3 | −353.62096 | 0.027 | 0.0181 |
| VASP | r2scan+rvv10 (spin) | 500 | Li8Mn4Sn4S16 | 21.780 | 5 | −353.67421 |  | 0.0275 |
| VASP | r2scan+rvv10 (spin) | 500 | Li8Mn4Sn4S16 | 21.780 | 5 | −353.66475 |  | 0.0231 |
| VASP | r2scan+rvv10 (spin) | 500 | Li8Mn4Sn4S16 | 21.780 | 5 | −353.68807 |  | 0.0387 |
| VASP | r2scan+rvv10 (spin) | 600 | Li8Mn4Sn4S16 | 21.780 | 12 | −353.77692 | −0.065 | 0.0415 |
| VASP | r2scan+rvv10 (spin) | 500 | Mn1S1 | 17.626 | 10 | −25.94050 |  | 0.0000 |
| VASP | r2scan+rvv10 (spin) | 600 | Mn1S1 | 17.520 | 29 | −25.96257 | −0.051 | 0.0000 |
| VASP | r2scan+rvv10 (spin) | 500 | Mn2S2 | 17.520 | 63 | −51.96565 |  | 0.0000 |
| VASP | r2scan+rvv10 (spin) | 500 | Mn1S1 | 17.520 | 47 | −25.95330 |  | 0.0000 |
| VASP | r2scan+rvv10 (spin) | 500 | Mn2S2 | 17.520 | 58 | −52.13344 |  | 0.0000 |
| VASP | r2scan+rvv10 (spin) | 500 | Mn4S4 | 17.520 | 50 | −104.08108 |  | 0.0000 |
| VASP | r2scan+rvv10 (spin) | 500 | Mn1S1 | 17.520 | 72 | −25.95295 |  | 0.0000 |
| VASP | r2scan+rvv10 (spin) | 500 | Mn4S4 | 17.520 | 49 | −104.10869 |  | 0.1452 |
| VASP | r2scan+rvv10 (spin) | 600 | Mn2S2 | 17.033 | 8 | −52.16678 | 0.029 | 0.0000 |
| VASP | r2scan+rvv10 (spin) | 600 | Mn2S2 | 17.033 | 35 | −52.16580 | 0.277 | 0.0000 |
| VASP | r2scan+rvv10 (spin) | 600 | Mn6Sn4S2O18Li2 | 12.635 | 31 | −376.93310 | −0.030 | 0.0125 |
